# Optical properties: K2Tl2Ag2Sn9Au3Cl27, polymorph S153

The nominal charges in K2Tl2Ag2Sn9Au3Cl27 are K +1, Tl +1, Ag +1, Sn +2, Au +1 and Cl -1.

Optical properties of K2Tl2Ag2Sn9Au3Cl27 in polymorph S153
Structure: S153 (P1), 45 atoms
Method: independent electrons in r²SCAN+rVV10, shifted by 0.62 eV to HSE06's gap
Left out: excitons, local fields (not in the ±; a field response has them), transitions that need a phonon, spin–orbit coupling in the spectrum, bands over 24 eV up


VASP, static dielectric tensor before the shift
     E(ev)        X           Y           Z          XY          YZ          ZX
    0.000000    4.350809    4.767138    4.376600    0.230560   -0.152482   -0.017083

VASP, HSE06's levels at the band edges (eV)
 k-point     5 :       0.0000    0.5000    0.5000
  band No.  band energies     occupation
    228       0.9380      2.00000
    229       1.1485      2.00000
    230       4.2037      0.00000
    231       4.3684      0.00000
 k-point     1 :       0.0000    0.0000    0.0000
  band No.  band energies     occupation
    228       0.9230      2.00000
    229       1.1201      2.00000
    230       4.1576      0.00000
    231       4.2509      0.00000

Direct transitions in r²SCAN+rVV10, with oscillator strengths f along x, y, z
lowest: 2.412 eV at Γ, (Cl p 34%, Au d 27% and Sn s 21%) → (Sn s 29%, Cl p 24%, Au s 20% and Sn p 13%), f = 0.2176, 0.1017, 0.0501

First and highest prominent peaks of the mean ε₂ below 13 eV
3.70 eV: 3.08, Cl p → Sn s 11% and Cl p → Cl p 10%
7.20 eV: 4.64, Cl p → Sn p 21% and Cl p → Cl p 10%

Highest prominent peak of the loss function below 25 eV
23.5 eV: 1.98
the last 2 eV aren't reliable (no local fields, and the bands are running out)

Colour of daylight after 10 µm (CIELAB)
after the shift: L* 100, a* 0, b* 1
with no shift: L* 95, a* -11, b* 139

Values (± is the change between k-meshes, and at least the last digit; the spectrum's two meshes share their count along a₂ and a₃)
Gap in r²SCAN+rVV10 (eV): 2.39
Gap in HSE06 (eV): 3.01 ± 0.02
Least direct gap after the shift (eV): 3.03 ± 0.02
Gap in HSE06 with r²SCAN's spin–orbit change (eV): 2.98 ± 0.02
Mean electronic permittivity after the shift: 4.17 ± 0.01
Most that the missing bands could add to it, by the sum rule: 0.33
Mean permittivity with no shift: 4.50
Mean index at 589 nm: 2.159 ± 0.005
Birefringence at 589 nm without local fields: 0.202 ± 0.003
Abbe number: 10 ± 1
Energy at which absorption first reaches 1 per µm (eV): 3.03 ± 0.02
Absorption 0.5 eV above the least direct gap (1/µm): 31.0 ± 1.1
Exciton's radius in the hydrogen model (Å): 1.8 (under the model's least radius, 8; binding: no value)
Ideal solar efficiency of a 500 nm film (%): 4.2 ± 0.2
Solar limit of a perfect absorber with the same gap (%): 4.5 ± 0.2



Wall time and hardware
Rough PBE steps, only to start the orbitals (for the spectrum), in VASP at 600 eV, 45 atoms of S153 (P1), 8 k-points, 272 bands: 868 s on 16 CPU cores (AMD EPYC)
r²SCAN+rVV10, self-consistent (for the spectrum), in VASP at 600 eV, 45 atoms of S153 (P1), 8 k-points, 272 bands: 790 s on 16 CPU cores (AMD EPYC)
r²SCAN+rVV10, dielectric function at the held density (for the spectrum; 2 runs of its k-mesh series together), in VASP at 600 eV, 45 atoms of S153 (P1), 8 k-points, 592 bands: 2103 s on 16 CPU cores (AMD EPYC)
r²SCAN+rVV10, dipoles at single k-points at the held density (for the spectrum), in VASP at 600 eV, 45 atoms of S153 (P1), 2 k-points, 288 bands: 282 s on 16 CPU cores (AMD EPYC)
Rough PBE steps, only to start the orbitals (for HSE06's gap), in VASP at 500 eV, 45 atoms of S153 (P1), 4 k-points, 270 bands: 721 s on 16 CPU cores (Intel(R) Xeon(R) Processor @ 2.80GHz)
r²SCAN, self-consistent (for HSE06's gap), in VASP at 500 eV, 45 atoms of S153 (P1), 4 k-points, 270 bands: 561 s on 16 CPU cores (Intel(R) Xeon(R) Processor @ 2.80GHz)
r²SCAN, continued with the band edges' points (for HSE06's gap), in VASP at 500 eV, 45 atoms of S153 (P1), 5 k-points, 272 bands: 557 s on 16 CPU cores (Intel(R) Xeon(R) Processor @ 2.80GHz)
HSE06, self-consistent from converged r²SCAN orbitals (for HSE06's gap), in VASP at 500 eV, 45 atoms of S153 (P1), 5 k-points, 256 bands: 5729 s on 16 CPU cores (Intel(R) Xeon(R) Processor @ 2.80GHz)
Rough PBE steps, only to start the orbitals (for the error bar of HSE06's gap), in VASP at 500 eV, 45 atoms of S153 (P1), 1 k-point, 272 bands: 75 s on 16 CPU cores (AMD EPYC)
r²SCAN, self-consistent (for the error bar of HSE06's gap), in VASP at 500 eV, 45 atoms of S153 (P1), 1 k-point, 272 bands: 83 s on 16 CPU cores (AMD EPYC)
r²SCAN, continued with the band edges' points (for the error bar of HSE06's gap), in VASP at 500 eV, 45 atoms of S153 (P1), 2 k-points, 270 bands: 133 s on 16 CPU cores (AMD EPYC)
HSE06, self-consistent from converged r²SCAN orbitals (for the error bar of HSE06's gap), in VASP at 500 eV, 45 atoms of S153 (P1), 2 k-points, 256 bands: 409 s on 16 CPU cores (AMD EPYC)
Rough PBE steps, only to start the orbitals (for the spin–orbit change), in VASP at 500 eV, 45 atoms of S153 (P1), 2 k-points, 270 bands: 272 s on 16 CPU cores (Intel(R) Xeon(R) Processor)
r²SCAN, self-consistent (for the spin–orbit change), in VASP at 500 eV, 45 atoms of S153 (P1), 2 k-points, 270 bands: 201 s on 16 CPU cores (Intel(R) Xeon(R) Processor)
r²SCAN, continued with the band edges' points (for the spin–orbit change), in VASP at 500 eV, 45 atoms of S153 (P1), 3 k-points, 272 bands: 259 s on 16 CPU cores (Intel(R) Xeon(R) Processor)
Rough PBE steps, only to start the orbitals of spinors (for the spin–orbit change; the 3 starts that it took to settle the electrons), in VASP at 500 eV, 45 atoms of S153 (P1), 2 k-points, 540 bands: 1928 s on 16 CPU cores (Intel(R) Xeon(R) Processor)
r²SCAN with spin–orbit coupling, self-consistent (for the spin–orbit change; the 4 passes that it took to settle the electrons), in VASP at 500 eV, 45 atoms of S153 (P1), 2 k-points, 540 bands: 6421 s on 16 CPU cores (Intel(R) Xeon(R) Processor)
r²SCAN with spin–orbit coupling, continued with the band edges' points (for the spin–orbit change), in VASP at 500 eV, 45 atoms of S153 (P1), 3 k-points, 540 bands: 1319 s on 16 CPU cores (Intel(R) Xeon(R) Processor)

Further known sources of error: the limited number of empty bands.
